# Phonons of Pb2SeF8 in DFT: Na4MnSiPt2Pb4CSeF36

Calculated with VASP (r²SCAN+rVV10) and phonopy.

## The displacements

| Run | Atom | Displacement (Å) | Energy above the undisplaced cell (meV) | Restoring force over displacement (eV/Å²) | Electronic steps |
| --- | --- | --- | --- | --- | --- |
| 1 | F 1 | 0.0037 −0.0132 −0.0146 | 2.64 | 3.929 | 10 |
| 2 | F 1 | −0.0037 −0.0132 0.0146 | 2.71 | 4.935 | 10 |
| 3 | F 1 | −0.0145 0.0000 −0.0138 | 2.52 | 3.040 | 10 |
| 4 | F 3 | 0.0037 −0.0132 −0.0146 | 2.66 | 3.961 | 10 |
| 5 | F 3 | −0.0037 −0.0132 0.0146 | 2.56 | 3.840 | 10 |
| 6 | F 3 | −0.0145 0.0000 −0.0138 | 2.78 | 5.022 | 10 |
| 7 | F 7 | 0.0037 −0.0132 −0.0146 | 3.31 | 5.839 | 10 |
| 8 | F 7 | −0.0037 −0.0132 0.0146 | 2.68 | 3.242 | 10 |
| 9 | F 7 | −0.0145 0.0000 −0.0138 | 3.15 | 8.185 | 10 |
| 10 | F 9 | 0.0037 −0.0132 −0.0146 | 3.77 | 9.279 | 10 |
| 11 | F 9 | −0.0037 −0.0132 0.0146 | 5.94 | 18.187 | 10 |
| 12 | F 9 | −0.0145 0.0000 −0.0138 | 4.72 | 13.899 | 10 |
| 13 | F 11 | 0.0037 −0.0132 −0.0146 | 2.27 | 3.951 | 10 |
| 14 | F 11 | −0.0037 −0.0132 0.0146 | 4.40 | 12.691 | 10 |
| 15 | F 11 | −0.0145 0.0000 −0.0138 | 2.06 | 3.676 | 10 |
| 16 | F 15 | 0.0037 −0.0132 −0.0146 | 2.79 | 4.697 | 10 |
| 17 | F 15 | −0.0037 −0.0132 0.0146 | 2.62 | 4.259 | 10 |
| 18 | F 15 | −0.0145 0.0000 −0.0138 | 2.64 | 3.761 | 10 |
| 19 | F 19 | 0.0037 −0.0132 −0.0146 | 2.41 | 2.929 | 10 |
| 20 | F 19 | −0.0037 −0.0132 0.0146 | 2.67 | 4.352 | 10 |
| 21 | F 19 | −0.0145 0.0000 −0.0138 | 3.16 | 7.741 | 10 |
| 22 | F 43 | 0.0037 −0.0132 −0.0146 | 4.20 | 10.508 | 10 |
| 23 | F 43 | −0.0037 −0.0132 0.0146 | 2.65 | 4.939 | 10 |
| 24 | F 43 | −0.0145 0.0000 −0.0138 | 2.70 | 3.404 | 10 |
| 25 | Se 65 | 0.0037 −0.0132 −0.0146 | 8.33 | 33.893 | 10 |
| 26 | Se 65 | −0.0037 −0.0132 0.0146 | 7.29 | 29.223 | 10 |
| 27 | Se 65 | −0.0145 0.0000 −0.0138 | 8.14 | 31.929 | 10 |
| 28 | Pb 73 | 0.0037 −0.0132 −0.0146 | 3.07 | 6.070 | 10 |
| 29 | Pb 73 | −0.0037 −0.0132 0.0146 | 2.88 | 6.030 | 10 |
| 30 | Pb 73 | −0.0145 0.0000 −0.0138 | 3.30 | 7.548 | 10 |
| 31 | Pb 75 | 0.0037 −0.0132 −0.0146 | 2.85 | 5.768 | 10 |
| 32 | Pb 75 | −0.0037 −0.0132 0.0146 | 3.04 | 6.502 | 10 |
| 33 | Pb 75 | −0.0145 0.0000 −0.0138 | 3.74 | 8.922 | 10 |
| 34 | F 1 | −0.0037 0.0132 0.0146 | 2.53 | 3.834 | 10 |
| 35 | F 1 | 0.0037 0.0132 −0.0146 | 2.86 | 4.764 | 10 |
| 36 | F 1 | 0.0145 0.0000 0.0138 | 2.35 | 3.205 | 10 |
| 37 | F 3 | −0.0037 0.0132 0.0146 | 2.56 | 4.017 | 10 |
| 38 | F 3 | 0.0037 0.0132 −0.0146 | 2.61 | 3.852 | 10 |
| 39 | F 3 | 0.0145 0.0000 0.0138 | 2.85 | 5.011 | 10 |
| 40 | F 7 | −0.0037 0.0132 0.0146 | 2.66 | 5.900 | 10 |
| 41 | F 7 | 0.0037 0.0132 −0.0146 | 2.25 | 3.290 | 10 |
| 42 | F 7 | 0.0145 0.0000 0.0138 | 3.84 | 8.683 | 10 |
| 43 | F 9 | −0.0037 0.0132 0.0146 | 3.52 | 9.019 | 10 |
| 44 | F 9 | 0.0037 0.0132 −0.0146 | 5.35 | 20.182 | 10 |
| 45 | F 9 | 0.0145 0.0000 0.0138 | 4.29 | 13.040 | 10 |
| 46 | F 11 | −0.0037 0.0132 0.0146 | 2.97 | 4.113 | 10 |
| 47 | F 11 | 0.0037 0.0132 −0.0146 | 4.58 | 14.074 | 10 |
| 48 | F 11 | 0.0145 0.0000 0.0138 | 3.04 | 3.694 | 10 |
| 49 | F 15 | −0.0037 0.0132 0.0146 | 2.69 | 4.596 | 10 |
| 50 | F 15 | 0.0037 0.0132 −0.0146 | 2.67 | 4.096 | 10 |
| 51 | F 15 | 0.0145 0.0000 0.0138 | 2.47 | 3.656 | 10 |
| 52 | F 19 | −0.0037 0.0132 0.0146 | 2.39 | 2.957 | 10 |
| 53 | F 19 | 0.0037 0.0132 −0.0146 | 2.73 | 4.564 | 10 |
| 54 | F 19 | 0.0145 0.0000 0.0138 | 3.65 | 8.200 | 10 |
| 55 | F 43 | −0.0037 0.0132 0.0146 | 3.82 | 11.443 | 10 |
| 56 | F 43 | 0.0037 0.0132 −0.0146 | 2.95 | 4.901 | 10 |
| 57 | F 43 | 0.0145 0.0000 0.0138 | 2.30 | 3.443 | 10 |
| 58 | Se 65 | −0.0037 0.0132 0.0146 | 8.47 | 31.988 | 10 |
| 59 | Se 65 | 0.0037 0.0132 −0.0146 | 8.17 | 29.964 | 10 |
| 60 | Se 65 | 0.0145 0.0000 0.0138 | 8.04 | 30.879 | 10 |
| 61 | Pb 73 | −0.0037 0.0132 0.0146 | 2.98 | 6.053 | 10 |
| 62 | Pb 73 | 0.0037 0.0132 −0.0146 | 3.13 | 5.910 | 10 |
| 63 | Pb 73 | 0.0145 0.0000 0.0138 | 3.29 | 7.259 | 10 |
| 64 | Pb 75 | −0.0037 0.0132 0.0146 | 3.07 | 5.731 | 10 |
| 65 | Pb 75 | 0.0037 0.0132 −0.0146 | 3.17 | 6.416 | 10 |
| 66 | Pb 75 | 0.0145 0.0000 0.0138 | 3.58 | 9.469 | 10 |

## The run that the report quotes

```
DAV:   4    -0.138092640445E+04   -0.13619E-02   -0.44558E-02  1456   0.121E+00    0.390E-01
DAV:   5    -0.138092315107E+04    0.32534E-02   -0.13024E-02  1560   0.552E-01    0.629E-02
DAV:   6    -0.138092336558E+04   -0.21451E-03   -0.23423E-03  1600   0.170E-01    0.645E-02
DAV:   7    -0.138092333951E+04    0.26070E-04   -0.27416E-04  1352   0.941E-02    0.234E-02
DAV:   8    -0.138092332575E+04    0.13764E-04   -0.93946E-05  1464   0.587E-02    0.113E-02
DAV:   9    -0.138092332347E+04    0.22720E-05   -0.36463E-05  1192   0.306E-02    0.756E-03
DAV:  10    -0.138092332414E+04   -0.66843E-06   -0.39516E-06   584   0.134E-02
   1 F= -.13809233E+04 E0= -.13809233E+04  d E =-.632690E-11
```

```
  FREE ENERGIE OF THE ION-ELECTRON SYSTEM (eV)
  ---------------------------------------------------
  free  energy   TOTEN  =     -1380.92332414 eV

  energy  without entropy=    -1380.92332414  energy(sigma->0) =    -1380.92332414
 POSITION                                       TOTAL-FORCE (eV/Angst)
 -----------------------------------------------------------------------------------
     -2.38366     -4.72531     -8.71353        -0.002319      0.001268      0.003817
     -4.51757     -4.72531     -0.41713         0.009099     -0.000776      0.005269
     -5.70088    -11.10946     -2.99249        -0.005215      0.001670      0.002862
     -5.70088     -3.61164     -2.99249        -0.004291     -0.001856      0.001831
     -1.82662     -7.36055     -9.37436         0.001381     -0.000574     -0.006371
     -3.96053     -7.36055     -1.07796         0.010739      0.006899      0.003410
     -0.02567    -12.17791     -1.29898        -0.017980      0.020604     -0.001343
     -0.02567     -4.68009     -1.29898        -0.032339      0.028379      0.004624
     -5.64211     -6.71887    -12.21246         0.017780      0.020133     -0.004486
     -7.77602     -6.71887     -3.91607         0.015372      0.021242     -0.008006
     -7.32271     -6.72684     -8.67178        -0.018756     -0.009730     -0.016101
     -9.45662     -6.72684     -0.37538        -0.016134     -0.013155     -0.016810
     -8.38967    -12.01771     -4.52358        -0.017848      0.016429     -0.012955
     -8.38967     -4.51989     -4.52358        -0.018994      0.013169     -0.018321
     -2.85928    -12.50225     -2.40564         0.003487      0.000611     -0.001345
     -2.85928     -5.00443     -2.40564         0.003482      0.003750      0.010660
     -0.20479    -10.47575     -3.69508         0.016608     -0.014693      0.020961
     -0.20479     -2.97793     -3.69508         0.017612     -0.010342      0.017839
     -2.46494     -9.39214     -2.95955        -0.014912     -0.001444      0.000857
     -2.46494     -1.89432     -2.95955        -0.009489     -0.001950      0.001288
     -5.14384     -8.47421     -3.65332        -0.006370      0.000662     -0.000195
     -5.14384     -0.97640     -3.65332        -0.000690     -0.001634     -0.005350
     -9.63575     -8.42900     -2.77147         0.015439      0.019425      0.002248
     -7.50183     -8.42900    -11.06787         0.022453      0.021563      0.004076
     -6.80213     -8.75334     -1.66481        -0.004957      0.000741     -0.000927
     -4.66822     -8.75334     -9.96121         0.000727     -0.001045     -0.003162
     -1.88540    -10.46778     -0.15439        -0.015878      0.022255      0.008331
     -1.88540     -2.96996     -0.15439        -0.021386     -0.138010     -0.302168
      0.86217     -8.26880     -7.84327         0.041982      0.019059     -0.050426
     -1.27175     -8.26880      0.45312         0.017251      0.018802      0.013826
     -5.06256     -5.64323     -9.40731         0.005019      0.001323      0.000721
     -7.19647     -5.64323     -1.11091         0.013668     -0.000541      0.002114
     -2.89358    -11.38400     -5.22616         0.005173     -0.006463     -0.002346
     -2.89358     -3.88618     -5.22616         0.003387      0.001191     -0.001816
     -4.07689    -10.27033     -7.80152        -0.004359     -0.000834     -0.008939
     -6.21080    -10.27033      0.49488        -0.003864      0.002576     -0.004501
     -3.45061    -14.01924     -4.56533         0.003216      0.000593      0.004008
     -3.45061     -6.52142     -4.56533         0.000440      0.004701      0.007238
     -1.09262     -6.56664      2.84921        -0.020592     -0.020710     -0.001942
      1.04129     -6.56664     -5.44718        -0.010874     -0.013740     -0.000045
     -6.70906    -12.02568     -8.06426         0.016573     -0.020234     -0.007039
     -6.70906     -4.52786     -8.06426         0.013599     -0.019118     -0.005818
     -7.48580     -7.74927     -6.02544        -0.001077      0.007943      0.014136
     -5.35189     -7.74927    -14.32184         0.004396      0.002965      0.013574
     -6.41884     -3.49746    -10.17364        -0.001298     -0.004300      0.015170
     -6.41884    -10.99527    -10.17364         0.000972     -0.004175      0.013710
     -3.92624     -6.24230      1.74255         0.006999     -0.000796     -0.001293
     -1.79233     -6.24230     -6.55384        -0.001694      0.006653      0.005134
     -2.17562     -4.00036      1.95499        -0.011757     -0.137165     -0.041609
     -2.17562    -11.49818      1.95499         0.000166      0.007689     -0.013099
     -1.39799     -9.35240     -7.10775        -0.056092     -0.021729     -0.044993
     -3.53190     -9.35240      1.18865        -0.012352      0.001065     -0.001853
     -4.63393     -7.63509     -7.14069        -0.006763      0.001156     -0.000469
     -6.76784     -7.63509      1.15571        -0.005475     -0.003220      0.000247
     -8.56879    -10.31555     -6.91967         0.019087     -0.020230      0.000961
     -8.56879     -2.81773     -6.91967         0.166770     -0.113092     -0.071094
     -5.73518     -9.99121     -5.81301        -0.007447     -0.002014     -0.003870
     -5.73518     -2.49339     -5.81301        -0.003639     -0.001609     -0.006047
     -0.81844     -8.27677     -4.30259        -0.014694     -0.023589      0.017570
     -2.95235     -8.27677      3.99381        -0.015993     -0.021603      0.008166
     -3.24257     -7.24636      6.10318         0.001925     -0.010654     -0.019153
     -1.10866     -7.24636     -2.19321        -0.003405      0.004742     -0.007804
     -6.12952    -13.10131     -5.25911         0.016971      0.001354      0.002931
     -6.12952     -5.60350     -5.25911         0.007768      0.000167      0.001447
     -1.69548     -2.27817      1.42503        -0.120856      0.404008      0.522281
     -1.69923     -9.76281      1.43961        -0.006395     -0.030061      0.005803
     -6.89523     -5.23283     -9.65826         0.026020      0.011794     -0.009959
     -6.89523    -12.73064     -9.65826         0.002364      0.022690     -0.004158
     -0.63228     -8.98173     -2.70859        -0.003693      0.017178     -0.019247
     -2.76619     -8.98173      5.58781        -0.000628      0.036428     -0.001347
     -5.82827     -6.01390    -13.80646        -0.010512     -0.031544     -0.010732
     -7.96218     -6.01390     -5.51006         0.014336     -0.029370     -0.002286
     -4.64065     -9.76526     -1.27715        -0.003937     -0.006309      0.002479
     -2.50674     -9.76526     -9.57355        -0.020943      0.010912      0.015770
     -7.18905     -9.64142     -3.94564         0.011209     -0.008643     -0.001680
     -7.18905     -2.14360     -3.94564         0.002566     -0.001525      0.004498
     -5.02076    -13.51417     -2.79330         0.007116     -0.002940     -0.003564
     -5.02076     -6.01635     -2.79330         0.004294     -0.004864     -0.009053
     -0.33845     -5.89251     -8.42121        -0.000702     -0.022289      0.009665
     -2.47236     -5.89251     -0.12481        -0.021261     -0.041332     -0.009208
     -3.57369     -8.97929     -5.42535         0.015530      0.000747     -0.004469
     -3.57369     -1.48147     -5.42535        -0.007074      0.002747      0.004191
     -6.12210     -9.10313     -8.09384         0.009866      0.005108      0.002277
     -8.25601     -9.10313      0.20256         0.015941      0.013988      0.000283
     -6.08772     -5.23038      1.35489         0.001243      0.006705     -0.001242
     -3.95381     -5.23038     -6.94150         0.012548     -0.001521     -0.004320
     -1.40540    -12.85204     -4.27301        -0.014094      0.010964      0.007505
     -1.40540     -5.35422     -4.27301        -0.003547     -0.002627     -0.010812
 -----------------------------------------------------------------------------------
    total drift:                                0.000378      0.000048      0.000125
```

## Frequencies at the wave vectors that the supercell holds, in THz

(0.500, 0.500, 0.500): 1.12 1.12 1.23 1.23 1.34 1.34 1.34 1.34 1.52 1.52 1.57 1.57 1.59 1.59 1.68 1.68 1.76 1.76 2.00 2.00 2.03 2.03 2.09 2.09 2.30 2.30 2.41 2.41 2.49 2.49 2.49 2.49 2.70 2.70 2.75 2.75 2.97 2.97 3.02 3.02 3.15 3.15 3.34 3.34 3.38 3.38 3.48 3.48 3.82 3.82 3.84 3.84 4.60 4.60 4.64 4.64 5.45 5.45 5.58 5.58 5.88 5.88 5.89 5.89 6.04 6.04 6.16 6.16 6.28 6.28 6.54 6.54 6.74 6.74 6.78 6.78 6.91 6.91 7.10 7.10 7.28 7.28 7.71 7.71 8.19 8.19 8.27 8.27 8.74 8.74 8.75 8.75 9.06 9.06 9.49 9.49 9.85 9.85 10.18 10.18 10.43 10.43 10.98 10.98 11.47 11.47 11.50 11.50 12.09 12.09 12.19 12.19 12.72 12.72 12.74 12.74 13.40 13.40 13.83 13.83 15.00 15.00 15.02 15.02 15.76 15.76 16.22 16.22 19.36 19.36 19.44 19.44
